# Tests for magnetic moments: NiH2BrN

The nominal charges in NiH2BrN are Ni +2, H +1, Br -1 and N -3.

Our DFT code, spin-polarised r²SCAN+U with U in eV of Ni 5.28, polymorph S2, seeded moments: free atoms (some lines and columns)
Crystal: 20 atoms, lattice volume = 249.405 Å³
Starting moments: Σ|m| = 8.52 μB on 8 of 20 sites
SCF iter   1: F=-35962.202221 eV  dr2=3.26e2  M=1.365 μB ∫|m|=1.569 μB
SCF iter   2: F=-36200.358296 eV  dr2=2.74e1  M=4.000 μB ∫|m|=4.555 μB
SCF iter  10: F=-36221.275392 eV  dr2=1.66e-2  M=4.000 μB ∫|m|=4.454 μB
SCF iter  18: F=-36221.304306 eV  dr2=7.46e-6  M=4.000 μB ∫|m|=4.149 μB
SCF converged after 18 iterations
Magnetization: 4.0000 μB (66.0000 up, 62.0000 down)
Absolute magnetization: 4.1593 μB (∫|ρ↑−ρ↓|, with the PAW one-centre terms)
E sigma→0 (E₀):  -36221.304306 eV

Our DFT code, spin-polarised r²SCAN+U with U in eV of Ni 5.28, polymorph S2, seeded moments: nominal charges (some lines and columns)
Crystal: 20 atoms, lattice volume = 249.405 Å³
Starting moments: Σ|m| = 8.12 μB on 8 of 20 sites
SCF iter   1: dr2=2.80e2  M=2.569 μB ∫|m|=2.767 μB
SCF iter   2: dr2=1.68e1  M=7.818 μB ∫|m|=7.848 μB
SCF iter  18: F=-36220.392312 eV  dr2=7.84e-4  M=8.000 μB ∫|m|=8.157 μB
SCF iter  35: F=-36220.494727 eV  dr2=2.54e-6  M=8.000 μB ∫|m|=8.161 μB
SCF converged after 35 iterations
Magnetization: 8.0000 μB (68.0000 up, 60.0000 down)
Absolute magnetization: 8.1526 μB (∫|ρ↑−ρ↓|, with the PAW one-centre terms)
E sigma→0 (E₀):  -36220.494727 eV

Our DFT code, spin-polarised r²SCAN+U with U in eV of Ni 5.28, polymorph S2, seeded moments: last state (some lines and columns)
Crystal: 20 atoms, lattice volume = 249.405 Å³
Starting moments: Σ|m| = 3.44 μB on 2 of 20 sites
SCF iter   1: dr2=3.16e2  M=0.677 μB ∫|m|=0.925 μB
SCF iter   2: dr2=1.64e1  M=4.000 μB ∫|m|=4.387 μB
SCF iter  10: F=-36221.325031 eV  dr2=1.90e-3  M=4.000 μB ∫|m|=4.876 μB
SCF iter  19: F=-36221.328650 eV  dr2=5.12e-6  M=4.000 μB ∫|m|=4.787 μB
SCF converged after 19 iterations
Magnetization: 4.0000 μB (66.0000 up, 62.0000 down)
Absolute magnetization: 4.9743 μB (∫|ρ↑−ρ↓|, with the PAW one-centre terms)
E sigma→0 (E₀):  -36221.328650 eV

Our DFT code, spin-polarised r²SCAN+U with U in eV of Ni 5.38, polymorph S4, seeded moments: free atoms (some lines and columns)
Crystal: 20 atoms, lattice volume = 253.278 Å³
Starting moments: Σ|m| = 8.52 μB on 8 of 20 sites
SCF iter   1: F=-35972.407519 eV  dr2=3.16e2  M=1.505 μB ∫|m|=1.703 μB
SCF iter   2: F=-36201.530442 eV  dr2=2.65e1  M=3.999 μB ∫|m|=4.649 μB
SCF iter  10: F=-36221.276236 eV  dr2=9.85e-3  M=4.000 μB ∫|m|=4.390 μB
SCF iter  18: F=-36221.298373 eV  dr2=2.72e-6  M=4.000 μB ∫|m|=4.140 μB
SCF converged after 18 iterations
Magnetization: 4.0000 μB (66.0000 up, 62.0000 down)
Absolute magnetization: 4.1445 μB (∫|ρ↑−ρ↓|, with the PAW one-centre terms)
E sigma→0 (E₀):  -36221.298373 eV

Our DFT code, spin-polarised r²SCAN+U with U in eV of Ni 5.38, polymorph S4, seeded moments: nominal charges (some lines and columns)
Crystal: 20 atoms, lattice volume = 253.278 Å³
Starting moments: Σ|m| = 8.12 μB on 8 of 20 sites
SCF iter   1: dr2=2.72e2  M=2.854 μB ∫|m|=3.023 μB
SCF iter   2: dr2=1.78e1  M=7.975 μB ∫|m|=8.003 μB
SCF iter   8: dr2=2.57e-2  M=8.000 μB ∫|m|=8.116 μB
SCF iter  14: F=-36220.292979 eV  dr2=9.83e-7  M=8.000 μB ∫|m|=8.153 μB
SCF converged after 14 iterations
Magnetization: 8.0000 μB (68.0000 up, 60.0000 down)
Absolute magnetization: 8.1449 μB (∫|ρ↑−ρ↓|, with the PAW one-centre terms)
E sigma→0 (E₀):  -36220.292979 eV

Our DFT code, spin-polarised r²SCAN+U with U in eV of Ni 5.38, polymorph S4, seeded moments: last state (some lines and columns)
Crystal: 20 atoms, lattice volume = 253.278 Å³
Starting moments: Σ|m| = 3.44 μB on 2 of 20 sites
SCF iter   1: dr2=3.04e2  M=0.682 μB ∫|m|=0.980 μB
SCF iter   2: dr2=1.66e1  M=4.000 μB ∫|m|=4.364 μB
SCF iter  10: F=-36221.315595 eV  dr2=1.61e-3  M=4.000 μB ∫|m|=4.806 μB
SCF iter  19: F=-36221.317495 eV  dr2=5.73e-6  M=4.000 μB ∫|m|=4.746 μB
SCF converged after 19 iterations
Magnetization: 4.0000 μB (66.0000 up, 62.0000 down)
Absolute magnetization: 4.9179 μB (∫|ρ↑−ρ↓|, with the PAW one-centre terms)
E sigma→0 (E₀):  -36221.317495 eV

Our DFT code, spin-polarised r²SCAN+U with U in eV of Ni 5.25, polymorph S1, seeded moments: free atoms (some lines and columns)
Crystal: 20 atoms, lattice volume = 251.896 Å³
Starting moments: Σ|m| = 8.52 μB on 8 of 20 sites
SCF iter   1: F=-35974.422266 eV  dr2=3.14e2  M=1.617 μB ∫|m|=1.812 μB
SCF iter   2: F=-36201.385665 eV  dr2=2.65e1  M=4.000 μB ∫|m|=4.611 μB
SCF iter  10: F=-36221.355441 eV  dr2=1.41e-2  M=4.000 μB ∫|m|=4.437 μB
SCF iter  19: F=-36221.382444 eV  dr2=2.08e-6  M=4.000 μB ∫|m|=4.149 μB
SCF converged after 19 iterations
Magnetization: 4.0000 μB (66.0000 up, 62.0000 down)
Absolute magnetization: 4.1591 μB (∫|ρ↑−ρ↓|, with the PAW one-centre terms)
E sigma→0 (E₀):  -36221.382444 eV

Our DFT code, spin-polarised r²SCAN+U with U in eV of Ni 5.25, polymorph S1, seeded moments: nominal charges (some lines and columns)
Crystal: 20 atoms, lattice volume = 251.896 Å³
Starting moments: Σ|m| = 8.12 μB on 8 of 20 sites
SCF iter   1: dr2=2.69e2  M=2.965 μB ∫|m|=3.141 μB
SCF iter   2: dr2=1.70e1  M=7.858 μB ∫|m|=7.888 μB
SCF iter  19: F=-36220.353759 eV  dr2=2.17e-3  M=8.000 μB ∫|m|=8.150 μB
SCF iter  36: F=-36220.559425 eV  dr2=2.33e-6  M=8.000 μB ∫|m|=8.160 μB
SCF converged after 36 iterations
Magnetization: 8.0000 μB (68.0000 up, 60.0000 down)
Absolute magnetization: 8.1519 μB (∫|ρ↑−ρ↓|, with the PAW one-centre terms)
E sigma→0 (E₀):  -36220.559425 eV

Our DFT code, spin-polarised r²SCAN+U with U in eV of Ni 5.25, polymorph S1, seeded moments: last state (some lines and columns)
Crystal: 20 atoms, lattice volume = 251.896 Å³
Starting moments: Σ|m| = 3.44 μB on 2 of 20 sites
SCF iter   1: dr2=3.05e2  M=0.616 μB ∫|m|=1.009 μB
SCF iter   2: dr2=1.60e1  M=4.000 μB ∫|m|=4.412 μB
SCF iter  10: F=-36221.409331 eV  dr2=2.28e-3  M=4.000 μB ∫|m|=4.875 μB
SCF iter  19: F=-36221.412028 eV  dr2=5.70e-6  M=4.000 μB ∫|m|=4.810 μB
SCF converged after 19 iterations
Magnetization: 4.0000 μB (66.0000 up, 62.0000 down)
Absolute magnetization: 5.0047 μB (∫|ρ↑−ρ↓|, with the PAW one-centre terms)
E sigma→0 (E₀):  -36221.412028 eV

Our DFT code, spin-polarised r²SCAN+U with U in eV of Ni 5.47, polymorph S10, seeded moments: free atoms (some lines and columns)
Crystal: 20 atoms, lattice volume = 254.733 Å³
Starting moments: Σ|m| = 8.5 μB on 8 of 20 sites
SCF iter   1: F=-35961.751980 eV  dr2=3.27e2  M=1.649 μB ∫|m|=1.839 μB
SCF iter   2: F=-36200.509967 eV  dr2=2.75e1  M=3.998 μB ∫|m|=4.645 μB
SCF iter  10: F=-36221.148813 eV  dr2=1.03e-2  M=4.000 μB ∫|m|=4.408 μB
SCF iter  18: F=-36221.171723 eV  dr2=3.20e-6  M=4.000 μB ∫|m|=4.135 μB
SCF converged after 18 iterations
Magnetization: 4.0000 μB (66.0000 up, 62.0000 down)
Absolute magnetization: 4.1432 μB (∫|ρ↑−ρ↓|, with the PAW one-centre terms)
E sigma→0 (E₀):  -36221.171723 eV

Our DFT code, spin-polarised r²SCAN+U with U in eV of Ni 5.47, polymorph S10, seeded moments: nominal charges (some lines and columns)
Crystal: 20 atoms, lattice volume = 254.733 Å³
Starting moments: Σ|m| = 8.1 μB on 8 of 20 sites
SCF iter   1: dr2=2.83e2  M=2.608 μB ∫|m|=2.787 μB
SCF iter   2: dr2=1.77e1  M=7.865 μB ∫|m|=7.893 μB
SCF iter   8: dr2=3.08e-2  M=8.000 μB ∫|m|=8.119 μB
SCF iter  14: F=-36220.097802 eV  dr2=5.56e-7  M=8.000 μB ∫|m|=8.154 μB
SCF converged after 14 iterations
Magnetization: 8.0000 μB (68.0000 up, 60.0000 down)
Absolute magnetization: 8.1457 μB (∫|ρ↑−ρ↓|, with the PAW one-centre terms)
E sigma→0 (E₀):  -36220.097802 eV

Our DFT code, spin-polarised r²SCAN+U with U in eV of Ni 5.47, polymorph S10, seeded moments: last state (some lines and columns)
Crystal: 20 atoms, lattice volume = 254.733 Å³
Starting moments: Σ|m| = 3.44 μB on 2 of 20 sites
SCF iter   1: dr2=3.18e2  M=0.727 μB ∫|m|=0.905 μB
SCF iter   2: dr2=1.70e1  M=4.000 μB ∫|m|=4.315 μB
SCF iter  11: F=-36221.181227 eV  dr2=1.03e-3  M=4.000 μB ∫|m|=4.739 μB
SCF iter  21: F=-36221.182570 eV  dr2=6.95e-7  M=4.000 μB ∫|m|=4.667 μB
SCF converged after 21 iterations
Magnetization: 4.0000 μB (66.0000 up, 62.0000 down)
Absolute magnetization: 4.8188 μB (∫|ρ↑−ρ↓|, with the PAW one-centre terms)
E sigma→0 (E₀):  -36221.182570 eV

Our DFT code, spin-polarised r²SCAN+U with U in eV of Ni 5.78, polymorph S3, seeded moments: free atoms (some lines and columns)
Crystal: 40 atoms, lattice volume = 505.265 Å³
Starting moments: Σ|m| = 17.04 μB on 16 of 40 sites
SCF iter   1: F=-71944.335133 eV  dr2=6.33e2  M=3.287 μB ∫|m|=3.680 μB
SCF iter   2: F=-72399.855516 eV  dr2=5.48e1  M=8.000 μB ∫|m|=9.218 μB
SCF iter  14: F=-72441.731288 eV  dr2=3.37e-4  M=8.000 μB ∫|m|=8.522 μB
SCF iter  26: F=-72441.741118 eV  dr2=2.01e-6  M=8.000 μB ∫|m|=8.272 μB
SCF converged after 26 iterations
Magnetization: 8.0000 μB (132.0000 up, 124.0000 down)
Absolute magnetization: 8.2835 μB (∫|ρ↑−ρ↓|, with the PAW one-centre terms)
E sigma→0 (E₀):  -72441.741118 eV

Our DFT code, spin-polarised r²SCAN+U with U in eV of Ni 5.78, polymorph S3, seeded moments: nominal charges (some lines and columns)
Crystal: 40 atoms, lattice volume = 505.265 Å³
Starting moments: Σ|m| = 16.24 μB on 16 of 40 sites
SCF iter   1: dr2=5.34e2  M=5.909 μB ∫|m|=6.248 μB
SCF iter   2: dr2=3.56e1  M=15.844 μB ∫|m|=15.905 μB
SCF iter   8: dr2=1.27e-1  M=16.000 μB ∫|m|=16.230 μB
SCF iter  14: F=-72440.188311 eV  dr2=8.44e-7  M=16.000 μB ∫|m|=16.307 μB
SCF converged after 14 iterations
Magnetization: 16.0000 μB (136.0000 up, 120.0000 down)
Absolute magnetization: 16.2895 μB (∫|ρ↑−ρ↓|, with the PAW one-centre terms)
E sigma→0 (E₀):  -72440.188311 eV

Our DFT code, spin-polarised r²SCAN+U with U in eV of Ni 5.78, polymorph S3, seeded moments: last state (some lines and columns)
Crystal: 40 atoms, lattice volume = 505.265 Å³
Starting moments: Σ|m| = 6.6 μB on 4 of 40 sites
SCF iter   1: dr2=6.16e2  M=1.452 μB ∫|m|=1.947 μB
SCF iter   2: dr2=3.37e1  M=8.000 μB ∫|m|=8.053 μB
SCF iter  12: F=-72441.741075 eV  dr2=1.35e-3  M=8.000 μB ∫|m|=8.291 μB
SCF iter  22: F=-72441.741102 eV  dr2=1.39e-6  M=8.000 μB ∫|m|=8.269 μB
SCF converged after 22 iterations
Magnetization: 8.0000 μB (132.0000 up, 124.0000 down)
Absolute magnetization: 8.2810 μB (∫|ρ↑−ρ↓|, with the PAW one-centre terms)
E sigma→0 (E₀):  -72441.741102 eV

Our DFT code, spin-polarised r²SCAN+U with U in eV of Ni 5.78, polymorph S5, seeded moments: free atoms (some lines and columns)
Crystal: 40 atoms, lattice volume = 504.459 Å³
Starting moments: Σ|m| = 17.03 μB on 16 of 40 sites
SCF iter   1: F=-71931.050396 eV  dr2=6.46e2  M=3.486 μB ∫|m|=3.861 μB
SCF iter   2: F=-72398.438894 eV  dr2=5.68e1  M=8.000 μB ∫|m|=9.239 μB
SCF iter  11: F=-72441.713657 eV  dr2=1.00e-2  M=8.000 μB ∫|m|=8.822 μB
SCF iter  20: F=-72441.752757 eV  dr2=1.21e-6  M=8.000 μB ∫|m|=8.292 μB
SCF converged after 20 iterations
Magnetization: 8.0000 μB (132.0000 up, 124.0000 down)
Absolute magnetization: 8.3101 μB (∫|ρ↑−ρ↓|, with the PAW one-centre terms)
E sigma→0 (E₀):  -72441.752757 eV

Our DFT code, spin-polarised r²SCAN+U with U in eV of Ni 5.78, polymorph S5, seeded moments: nominal charges (some lines and columns)
Crystal: 40 atoms, lattice volume = 504.459 Å³
Starting moments: Σ|m| = 16.23 μB on 16 of 40 sites
SCF iter   1: dr2=5.42e2  M=5.980 μB ∫|m|=6.326 μB
SCF iter   2: dr2=3.50e1  M=15.944 μB ∫|m|=16.005 μB
SCF iter  42: F=-72440.033787 eV  dr2=5.80e-4  M=16.000 μB ∫|m|=16.299 μB
SCF iter  82: F=-72440.169262 eV  dr2=2.74e-6  M=16.000 μB ∫|m|=16.306 μB
SCF converged after 82 iterations
Magnetization: 16.0000 μB (136.0000 up, 120.0000 down)
Absolute magnetization: 16.2884 μB (∫|ρ↑−ρ↓|, with the PAW one-centre terms)
E sigma→0 (E₀):  -72440.169262 eV

Our DFT code, spin-polarised r²SCAN+U with U in eV of Ni 5.78, polymorph S5, seeded moments: last state (some lines and columns)
Crystal: 40 atoms, lattice volume = 504.459 Å³
Starting moments: Σ|m| = 6.61 μB on 4 of 40 sites
SCF iter   1: dr2=6.31e2  M=1.723 μB ∫|m|=2.080 μB
SCF iter   2: dr2=3.39e1  M=8.000 μB ∫|m|=8.053 μB
SCF iter   8: dr2=2.68e-2  M=8.000 μB ∫|m|=8.282 μB
SCF iter  15: F=-72441.752707 eV  dr2=2.13e-5  M=8.000 μB ∫|m|=8.287 μB
SCF converged after 15 iterations
Magnetization: 8.0000 μB (132.0000 up, 124.0000 down)
Absolute magnetization: 8.3049 μB (∫|ρ↑−ρ↓|, with the PAW one-centre terms)
E sigma→0 (E₀):  -72441.752707 eV

Our DFT code, spin-polarised r²SCAN+U with U in eV of Ni 5.75, polymorph S6, seeded moments: free atoms (some lines and columns)
Crystal: 60 atoms, lattice volume = 756.353 Å³
Starting moments: Σ|m| = 25.54 μB on 24 of 60 sites
SCF iter   1: F=-107883.829814 eV  dr2=9.83e2  M=4.031 μB ∫|m|=4.664 μB
SCF iter   2: F=-108597.558942 eV  dr2=8.47e1  M=12.000 μB ∫|m|=13.746 μB
SCF iter  15: F=-108662.684242 eV  dr2=2.91e-4  M=12.000 μB ∫|m|=12.590 μB
SCF iter  29: F=-108662.688741 eV  dr2=1.92e-6  M=12.000 μB ∫|m|=12.428 μB
SCF converged after 29 iterations
Magnetization: 12.0000 μB (198.0000 up, 186.0000 down)
Absolute magnetization: 12.4531 μB (∫|ρ↑−ρ↓|, with the PAW one-centre terms)
E sigma→0 (E₀):  -108662.688741 eV

Our DFT code, spin-polarised r²SCAN+U with U in eV of Ni 5.75, polymorph S6, seeded moments: nominal charges (some lines and columns)
Crystal: 60 atoms, lattice volume = 756.353 Å³
Starting moments: Σ|m| = 24.34 μB on 24 of 60 sites
SCF iter   1: dr2=8.21e2  M=8.729 μB ∫|m|=9.193 μB
SCF iter   2: dr2=5.24e1  M=23.825 μB ∫|m|=23.919 μB
SCF iter   8: dr2=2.79e-2  M=24.000 μB ∫|m|=24.377 μB
SCF iter  14: F=-108660.458299 eV  dr2=1.06e-6  M=24.000 μB ∫|m|=24.463 μB
SCF converged after 14 iterations
Magnetization: 24.0000 μB (204.0000 up, 180.0000 down)
Absolute magnetization: 24.4378 μB (∫|ρ↑−ρ↓|, with the PAW one-centre terms)
E sigma→0 (E₀):  -108660.458299 eV

Our DFT code, spin-polarised r²SCAN+U with U in eV of Ni 5.75, polymorph S6, seeded moments: last state (some lines and columns)
Crystal: 60 atoms, lattice volume = 756.353 Å³
Starting moments: Σ|m| = 9.91 μB on 6 of 60 sites
SCF iter   1: dr2=9.52e2  M=1.885 μB ∫|m|=2.758 μB
SCF iter   2: dr2=4.93e1  M=12.000 μB ∫|m|=12.084 μB
SCF iter  12: F=-108662.688479 eV  dr2=1.80e-3  M=12.000 μB ∫|m|=12.437 μB
SCF iter  23: F=-108662.688515 eV  dr2=9.32e-7  M=12.000 μB ∫|m|=12.412 μB
SCF converged after 23 iterations
Magnetization: 12.0000 μB (198.0000 up, 186.0000 down)
Absolute magnetization: 12.4348 μB (∫|ρ↑−ρ↓|, with the PAW one-centre terms)
E sigma→0 (E₀):  -108662.688515 eV

Our DFT code, spin-polarised r²SCAN+U with U in eV of Ni 5.81, polymorph S8, seeded moments: free atoms (some lines and columns)
Crystal: 40 atoms, lattice volume = 511.515 Å³
Starting moments: Σ|m| = 17.04 μB on 16 of 40 sites
SCF iter   1: F=-71927.764654 eV  dr2=6.50e2  M=3.404 μB ∫|m|=3.778 μB
SCF iter   2: F=-72399.433558 eV  dr2=5.58e1  M=8.000 μB ∫|m|=9.314 μB
SCF iter  10: F=-72441.722116 eV  dr2=2.23e-2  M=8.000 μB ∫|m|=8.867 μB
SCF iter  18: F=-72441.773436 eV  dr2=8.54e-6  M=8.000 μB ∫|m|=8.272 μB
SCF converged after 18 iterations
Magnetization: 8.0000 μB (132.0000 up, 124.0000 down)
Absolute magnetization: 8.2861 μB (∫|ρ↑−ρ↓|, with the PAW one-centre terms)
E sigma→0 (E₀):  -72441.773436 eV

Our DFT code, spin-polarised r²SCAN+U with U in eV of Ni 5.81, polymorph S8, seeded moments: nominal charges (some lines and columns)
Crystal: 40 atoms, lattice volume = 511.515 Å³
Starting moments: Σ|m| = 16.24 μB on 16 of 40 sites
SCF iter   1: dr2=5.45e2  M=5.944 μB ∫|m|=6.291 μB
SCF iter   2: dr2=3.58e1  M=15.965 μB ∫|m|=16.026 μB
SCF iter  46: F=-72438.870700 eV  dr2=5.33e-4  M=16.000 μB ∫|m|=16.266 μB
SCF iter  90: F=-72438.901307 eV  dr2=4.32e-6  M=16.000 μB ∫|m|=16.267 μB
SCF converged after 90 iterations
Magnetization: 16.0000 μB (136.0000 up, 120.0000 down)
Absolute magnetization: 16.2505 μB (∫|ρ↑−ρ↓|, with the PAW one-centre terms)
E sigma→0 (E₀):  -72438.901307 eV

Our DFT code, spin-polarised r²SCAN+U with U in eV of Ni 5.81, polymorph S8, seeded moments: last state (some lines and columns)
Crystal: 40 atoms, lattice volume = 511.515 Å³
Starting moments: Σ|m| = 6.62 μB on 4 of 40 sites
SCF iter   1: dr2=6.32e2  M=1.499 μB ∫|m|=1.896 μB
SCF iter   2: dr2=3.42e1  M=8.000 μB ∫|m|=8.050 μB
SCF iter   8: dr2=2.69e-2  M=8.000 μB ∫|m|=8.273 μB
SCF iter  15: F=-72441.773426 eV  dr2=2.04e-5  M=8.000 μB ∫|m|=8.272 μB
SCF converged after 15 iterations
Magnetization: 8.0000 μB (132.0000 up, 124.0000 down)
Absolute magnetization: 8.2877 μB (∫|ρ↑−ρ↓|, with the PAW one-centre terms)
E sigma→0 (E₀):  -72441.773426 eV

Our DFT code, spin-polarised r²SCAN+U with U in eV of Ni 4.34, polymorph S87, seeded moments: free atoms (some lines and columns)
Crystal: 10 atoms, lattice volume = 127.322 Å³
Starting moments: Σ|m| = 4.42 μB on 4 of 10 sites
SCF iter   1: F=-17993.026796 eV  dr2=1.52e2  M=1.312 μB ∫|m|=1.393 μB
SCF iter   2: F=-18102.121178 eV  dr2=8.58e0  M=3.667 μB ∫|m|=3.691 μB
SCF iter  11: F=-18111.746808 eV  dr2=7.45e-3  M=4.000 μB ∫|m|=4.069 μB
SCF iter  21: F=-18111.758314 eV  dr2=1.02e-6  M=4.000 μB ∫|m|=4.063 μB
SCF converged after 21 iterations
Magnetization: 4.0000 μB (34.0000 up, 30.0000 down)
Absolute magnetization: 4.0595 μB (∫|ρ↑−ρ↓|, with the PAW one-centre terms)
E sigma→0 (E₀):  -18111.758314 eV

Our DFT code, spin-polarised r²SCAN+U with U in eV of Ni 4.34, polymorph S87, seeded moments: nominal charges (some lines and columns)
Crystal: 10 atoms, lattice volume = 127.322 Å³
Starting moments: Σ|m| = 4.22 μB on 4 of 10 sites
SCF iter   1: dr2=1.38e2  M=2.156 μB ∫|m|=2.213 μB
SCF iter   2: dr2=8.62e0  M=4.000 μB ∫|m|=4.016 μB
SCF iter   7: dr2=7.06e-3  M=4.000 μB ∫|m|=4.040 μB
SCF iter  13: F=-18111.758317 eV  dr2=1.29e-6  M=4.000 μB ∫|m|=4.063 μB
SCF converged after 13 iterations
Magnetization: 4.0000 μB (34.0000 up, 30.0000 down)
Absolute magnetization: 4.0593 μB (∫|ρ↑−ρ↓|, with the PAW one-centre terms)
E sigma→0 (E₀):  -18111.758317 eV

Our DFT code, spin-polarised r²SCAN+U with U in eV of Ni 4.34, polymorph S87, seeded moments: last state (some lines and columns)
Crystal: 10 atoms, lattice volume = 127.322 Å³
Starting moments: Σ|m| = 3.66 μB on 4 of 10 sites
SCF iter   1: dr2=1.46e2  M=1.256 μB ∫|m|=1.324 μB
SCF iter   2: dr2=8.22e0  M=4.000 μB ∫|m|=4.014 μB
SCF iter   8: dr2=5.41e-3  M=4.000 μB ∫|m|=4.064 μB
SCF iter  15: F=-18111.758303 eV  dr2=4.77e-7  M=4.000 μB ∫|m|=4.063 μB
SCF converged after 15 iterations
Magnetization: 4.0000 μB (34.0000 up, 30.0000 down)
Absolute magnetization: 4.0595 μB (∫|ρ↑−ρ↓|, with the PAW one-centre terms)
E sigma→0 (E₀):  -18111.758303 eV

Our DFT code, spin-polarised r²SCAN+U with U in eV of Ni 5.78, polymorph S9, seeded moments: free atoms (some lines and columns)
Crystal: 40 atoms, lattice volume = 504.307 Å³
Starting moments: Σ|m| = 17.04 μB on 16 of 40 sites
SCF iter   1: F=-71922.199604 eV  dr2=6.55e2  M=3.102 μB ∫|m|=3.492 μB
SCF iter   2: F=-72397.383424 eV  dr2=5.77e1  M=8.000 μB ∫|m|=9.174 μB
SCF iter  10: F=-72441.652872 eV  dr2=5.23e-2  M=8.000 μB ∫|m|=9.032 μB
SCF iter  19: F=-72441.737201 eV  dr2=6.49e-6  M=8.000 μB ∫|m|=8.286 μB
SCF converged after 19 iterations
Magnetization: 8.0000 μB (132.0000 up, 124.0000 down)
Absolute magnetization: 8.3048 μB (∫|ρ↑−ρ↓|, with the PAW one-centre terms)
E sigma→0 (E₀):  -72441.737201 eV

Our DFT code, spin-polarised r²SCAN+U with U in eV of Ni 5.78, polymorph S9, seeded moments: nominal charges (some lines and columns)
Crystal: 40 atoms, lattice volume = 504.307 Å³
Starting moments: Σ|m| = 16.24 μB on 16 of 40 sites
SCF iter   1: dr2=5.60e2  M=5.244 μB ∫|m|=5.610 μB
SCF iter   2: dr2=4.47e1  M=16.000 μB ∫|m|=16.074 μB
SCF iter   8: dr2=6.09e-3  M=16.000 μB ∫|m|=16.232 μB
SCF iter  14: F=-72440.143131 eV  dr2=1.37e-6  M=16.000 μB ∫|m|=16.307 μB
SCF converged after 14 iterations
Magnetization: 16.0000 μB (136.0000 up, 120.0000 down)
Absolute magnetization: 16.2902 μB (∫|ρ↑−ρ↓|, with the PAW one-centre terms)
E sigma→0 (E₀):  -72440.143131 eV

Our DFT code, spin-polarised r²SCAN+U with U in eV of Ni 5.78, polymorph S9, seeded moments: last state (some lines and columns)
Crystal: 40 atoms, lattice volume = 504.307 Å³
Starting moments: Σ|m| = 6.6 μB on 4 of 40 sites
SCF iter   1: dr2=6.38e2  M=1.369 μB ∫|m|=1.764 μB
SCF iter   2: dr2=3.39e1  M=8.000 μB ∫|m|=8.051 μB
SCF iter   8: dr2=2.73e-2  M=8.000 μB ∫|m|=8.281 μB
SCF iter  15: F=-72441.737245 eV  dr2=1.93e-5  M=8.000 μB ∫|m|=8.285 μB
SCF converged after 15 iterations
Magnetization: 8.0000 μB (132.0000 up, 124.0000 down)
Absolute magnetization: 8.3045 μB (∫|ρ↑−ρ↓|, with the PAW one-centre terms)
E sigma→0 (E₀):  -72441.737245 eV
